# An interface by DFT for S2: LiAgH2O2

Its self-consistent runs, the preliminary ones and those for corrections included. Energies and band edges depend on the cutoff and k-points, and different programs and functionals share no zero. A gap that is reported also takes in k-points off these meshes
| Program | Functional | Cutoff (eV) | Cell | Å³/atom | k-points | Energy (eV) | Band edges on its mesh (eV) | Pressure (GPa) | Largest force (eV/Å) |
| --- | --- | --- | --- | --- | --- | --- | --- | --- | --- |
| Our DFT code | r2scan | 500 | Li4Ag4O8H8 | 9.223 | 18 | −35919.14865 | 6.2029 8.2488 | 0.850 | 0.0706 |
| Our DFT code | r2scan | 500 | Li4Ag4O8H8 | 9.466 | 18 | −35919.17159 | 5.8886 7.9209 | 0.003 | 0.0026 |
| Our DFT code | r2scan | 500 | Li4Ag4O8H8 | 9.466 | 55 | −35919.17160 | 5.8895 7.9208 | 0.003 | 0.0026 |
| Our DFT code | r2scan | 500 | Sr1Ti1O3 | 11.909 | 14 | −7774.72252 | 9.6628 11.9259 | 0.289 | 0.0000 |
| Our DFT code | r2scan | 500 | Sr1Ti1O3 | 11.928 | 14 | −7774.72256 | 9.6415 11.9011 | −0.000 | 0.0000 |
| Our DFT code | r2scan | 500 | Sr1Ti1O3 | 11.928 | 40 | −7774.72358 | 9.6408 11.9022 | −0.006 | 0.0000 |
| Our DFT code | r2scan | 500 | O9Sr3Ti3 | 25.611 | 6 | −23321.77794 | 2.5580 3.7439 | −1.287 | 0.5703 |
| Our DFT code | r2scan | 500 | O9Sr3Ti3 | 25.611 | 10 | −23321.78180 | 2.7274 3.7466 | −1.288 | 0.5684 |
| Our DFT code | r2scan | 500 | Sr1Ti1O3 | 11.928 | 40 | −7774.72312 | 9.6367 11.9016 | −0.005 | 0.0000 |
| Our DFT code | r2scan | 500 | O9Sr3Ti3 | 25.611 | 6 | −23321.80807 | 2.5475 3.7627 | −1.011 | 0.0082 |
| Our DFT code | r2scan | 500 | Li8H16O16Ag8 | 18.410 | 4 | −71837.03639 | 0.6554 2.9061 | 0.190 | 0.0039 |
| Our DFT code | r2scan | 500 | Li8H16O16Ag8 | 18.410 | 9 | −71837.04193 | 0.6999 2.9061 | 0.182 | 0.0047 |
| Our DFT code | r2scan | 500 | Li4Ag4O8H8 | 9.466 | 30 | −35919.17146 | 5.8886 7.9209 | 0.004 | 0.0025 |
| Our DFT code | r2scan | 500 | Li8H16O16Ag8 | 16.816 | 4 | −71836.08588 | 1.4305 3.3677 | 2.120 | 0.0257 |
| Our DFT code | r2scan | 500 | O34Sr6Ti6Li8H16Ag8 | 15.302 | 4 | −118481.62026 | 4.3540 5.4922 | 0.980 | 0.2239 |
| Our DFT code | r2scan | 500 | O34Sr6Ti6Li8H16Ag8 | 15.302 | 9 | −118481.63868 | 4.3493 5.4934 | 0.969 | 0.2253 |
| Our DFT code | r2scan | 500 | O18Sr6Ti6 | 39.785 | 6 | −46643.62492 | −0.2310 0.8193 | −0.651 | 0.0135 |
| Our DFT code | r2scan | 500 | Li8H16O16Ag8 | 24.866 | 9 | −71836.09675 | −0.5024 1.4349 | 1.421 | 0.0276 |
| Our DFT code | r2scan | 500 | Li8H16O16Ag8 | 24.866 | 4 | −71836.08662 | −0.5053 1.4289 | 1.422 | 0.0204 |
| Our DFT code | r2scan | 500 | Li8H16O16Ag8 | 24.866 | 4 | −71836.08605 | −0.5032 1.4341 | 1.434 | 0.0257 |
| Our DFT code | r2scan | 500 | O34Sr6Ti6Li8H16Ag8 | 15.308 | 4 | −118481.12719 | 4.4704 5.2293 | 0.812 | 0.1077 |
| Our DFT code | r2scan | 500 | O34Sr6Ti6Li8H16Ag8 | 15.308 | 9 | −118481.15608 | 4.4654 5.2311 | 0.797 | 0.1089 |
| Our DFT code | r2scan | 500 | O18Sr6Ti6 | 39.802 | 6 | −46643.62495 | 0.7805 1.8308 | −0.651 | 0.0132 |
| Our DFT code | r2scan | 500 | Li8H16O16Ag8 | 24.876 | 9 | −71836.09676 | −0.5041 1.4333 | 1.421 | 0.0276 |
| Our DFT code | r2scan | 500 | Li8H16O16Ag8 | 24.876 | 4 | −71836.08661 | −0.4996 1.4332 | 1.436 | 0.0211 |
| Our DFT code | r2scan | 500 | Li8H16O16Ag8 | 24.876 | 4 | −71836.08612 | −0.5048 1.4324 | 1.433 | 0.0257 |
